# A search for the first reaction for S1: CsRbAgBrF2

Its self-consistent runs, the preliminary ones and those for corrections included. Energies and band edges depend on the cutoff and k-points, and different programs and functionals share no zero
| Program | Functional | Cutoff (eV) | Cell | Å³/atom | k-points | Energy (eV) | Pressure (GPa) | Largest force (eV/Å) |
| --- | --- | --- | --- | --- | --- | --- | --- | --- |
| VASP | r2scan+rvv10 (spin) | 500 | Ag1Br1 | 24.320 | 10 | −32.67743 |  | 0.0000 |
| VASP | r2scan+rvv10 | 600 | Ag1Br1 | 23.739 | 8 | −32.68647 | 0.017 | 0.0000 |
| VASP | r2scan+rvv10 | 600 | Ag1Br1 | 23.739 | 22 | −32.70513 | −0.200 | 0.0000 |
| VASP | r2scan+rvv10 (spin) | 500 | Cs1F1 | 27.188 | 10 | −34.88713 |  | 0.0000 |
| VASP | r2scan+rvv10 | 600 | Cs1F1 | 26.352 | 8 | −34.88631 | 0.009 | 0.0000 |
| VASP | r2scan+rvv10 | 600 | Cs1F1 | 26.352 | 20 | −34.88631 | 0.047 | 0.0000 |
| VASP | r2scan+rvv10 (spin) | 500 | Rb1F1 | 22.331 | 10 | −24.49801 |  | 0.0000 |
| VASP | r2scan+rvv10 | 600 | Rb1F1 | 21.888 | 8 | −24.49713 | 0.018 | 0.0000 |
| VASP | r2scan+rvv10 | 600 | Rb1F1 | 21.888 | 22 | −24.49719 | 0.025 | 0.0000 |
| VASP | r2scan+rvv10 (spin) | 500 | Ag2Br2 | 24.278 | 22 | −65.35922 |  | 0.0236 |
| VASP | r2scan+rvv10 | 600 | Ag2Br2 | 23.610 | 14 | −65.40734 | 0.035 | 0.0174 |
| VASP | r2scan+rvv10 | 600 | Ag2Br2 | 23.610 | 67 | −65.41058 | 0.064 | 0.0176 |
| VASP | r2scan+rvv10 (spin) | 500 | Cs5Rb1F6 | 26.405 | 10 | −198.88842 |  | 0.0123 |
| VASP | r2scan+rvv10 | 600 | Cs5Rb1F6 | 25.615 | 8 | −198.88470 | 0.022 | 0.0012 |
| VASP | r2scan+rvv10 | 600 | Cs5Rb1F6 | 25.615 | 24 | −198.88489 | 0.001 | 0.0012 |
| VASP | r2scan+rvv10 (spin) | 500 | Cs1Rb5F6 | 23.063 | 10 | −157.31186 |  | 0.0134 |
| VASP | r2scan+rvv10 | 600 | Cs1Rb5F6 | 22.605 | 7 | −157.31624 | 0.054 | 0.0156 |
| VASP | r2scan+rvv10 | 600 | Cs1Rb5F6 | 22.605 | 30 | −157.31654 | 0.062 | 0.0158 |
| VASP | r2scan+rvv10 | 600 | O1H2 | 650.000 | 1 | −15.06425 | −0.002 | 0.0013 |
| VASP | r2scan+rvv10 | 600 | O1H2 | 650.000 | 1 | −15.06427 | −0.002 | 0.0012 |
| VASP | r2scan+rvv10 (spin) | 500 | H24O12 | 7.553 | 6 | −189.25167 |  | 0.1471 |
| VASP | r2scan+rvv10 | 600 | H24O12 | 7.623 | 6 | −189.36414 | 0.038 | 0.0126 |
| VASP | r2scan+rvv10 | 600 | H24O12 | 7.623 | 16 | −189.36403 | −0.232 | 0.0126 |
| VASP | r2scan+rvv10 (spin) | 500 | H24O12 | 7.799 | 6 | −189.14530 |  | 0.1302 |
| VASP | r2scan+rvv10 | 600 | H24O12 | 7.701 | 6 | −189.29033 | 0.054 | 0.0072 |
| VASP | r2scan+rvv10 | 600 | H24O12 | 7.701 | 18 | −189.29000 | −0.189 | 0.0077 |
| VASP | r2scan+rvv10 (spin) | 500 | H8O4 | 6.227 | 12 | −63.04217 |  | 0.1829 |
| VASP | r2scan+rvv10 | 600 | H8O4 | 6.065 | 12 | −63.09342 | 0.128 | 0.0228 |
| VASP | r2scan+rvv10 | 600 | H8O4 | 6.065 | 40 | −63.09322 | −0.156 | 0.0229 |
| VASP | r2scan+rvv10 (spin) | 500 | Ag4O4 | 13.552 | 18 | −99.57934 |  | 0.1103 |
| VASP | r2scan+rvv10 | 600 | Ag4O4 | 13.213 | 18 | −99.66034 | 0.028 | 0.0141 |
| VASP | r2scan+rvv10 | 600 | Ag4O4 | 13.213 | 82 | −99.67556 | 0.003 | 0.0161 |
| VASP | r2scan+rvv10 | 600 | Ag4O4 | 13.213 | 56 | −99.67621 | −0.004 | 0.0181 |
| VASP | r2scan+rvv10 (spin) | 500 | Ag6O2 | 15.246 | 13 | −125.16731 |  | 0.0691 |
| VASP | r2scan+rvv10 | 600 | Ag6O2 | 14.980 | 14 | −125.28953 | 0.043 | 0.0088 |
| VASP | r2scan+rvv10 (spin) | 500 | Ag6O2 | 14.980 | 37 | −125.18265 |  | 0.0226 |
| VASP | r2scan+rvv10 | 500 | Ag6O2 | 14.980 | 37 | −125.18265 |  | 0.0228 |
| VASP | r2scan+rvv10 | 600 | Ag6O2 | 14.980 | 65 | −125.28565 | 0.066 | 0.0145 |
| VASP | r2scan+rvv10 (spin) | 500 | Cs2Ag2Br4 | 34.313 | 9 | −152.26683 |  | 0.0739 |
| VASP | r2scan+rvv10 | 600 | Cs2Ag2Br4 | 33.064 | 6 | −152.33108 | 0.025 | 0.0065 |
| VASP | r2scan+rvv10 | 600 | Cs2Ag2Br4 | 33.064 | 24 | −152.33497 | 0.032 | 0.0064 |
| VASP | r2scan+rvv10 (spin) | 500 | Cs20H20O8F24 | 18.781 | 3 | −866.64811 |  | 0.1315 |
| VASP | r2scan+rvv10 | 600 | Cs20H20O8F24 | 17.859 | 3 | −866.83123 | 0.023 | 0.0117 |
| VASP | r2scan+rvv10 | 600 | Cs20H20O8F24 | 17.859 | 9 | −866.83193 | −0.010 | 0.0115 |
| VASP | r2scan+rvv10 (spin) | 500 | Cs4Rb1F5 | 26.199 | 6 | −163.98802 |  | 0.0157 |
| VASP | r2scan+rvv10 | 600 | Cs4Rb1F5 | 25.496 | 6 | −163.99373 | 0.016 | 0.0024 |
| VASP | r2scan+rvv10 | 600 | Cs4Rb1F5 | 25.496 | 18 | −163.99462 | −0.001 | 0.0021 |
| VASP | r2scan+rvv10 (spin) | 500 | Cs1Rb4F5 | 23.221 | 12 | −132.83065 |  | 0.0466 |
| VASP | r2scan+rvv10 | 600 | Cs1Rb4F5 | 22.775 | 9 | −132.82923 | 0.008 | 0.0039 |
| VASP | r2scan+rvv10 | 600 | Cs1Rb4F5 | 22.775 | 35 | −132.82945 | −0.002 | 0.0044 |
| VASP | r2scan+rvv10 (spin) | 500 | Cs1Rb1F2 | 24.596 | 8 | −59.36268 |  | 0.0275 |
| VASP | r2scan+rvv10 | 600 | Cs1Rb1F2 | 24.063 | 8 | −59.36202 | 0.004 | 0.0001 |
| VASP | r2scan+rvv10 | 600 | Cs1Rb1F2 | 24.063 | 32 | −59.36243 | 0.029 | 0.0003 |
